# Tests for magnetic moments: Na2Li3In2Cu3Ag2Sn4S2O12

The nominal charges in Na2Li3In2Cu3Ag2Sn4S2O12 are Na +1, Li +1, In +1, Cu +1, Ag +1, Sn +4, S -2 and O -2.

Our DFT code, spin-polarised r²SCAN, polymorph S1, seeded moments: parallel (some lines and columns)
Crystal: 60 atoms, lattice volume = 941.794 Å³
Starting moments: Σ|m| = 60 μB on 60 of 60 sites
SCF iter   1: F=-165411.194503 eV  dr2=4.67e1  M=0.000 μB ∫|m|=7.493 μB
SCF iter   2: F=-165428.490218 eV  dr2=1.72e1  M=0.000 μB ∫|m|=5.464 μB
SCF iter  12: F=-165434.645326 eV  dr2=1.34e-4  M=0.000 μB ∫|m|=0.027 μB
SCF iter  23: F=-165434.645402 eV  dr2=2.79e-10  M=0.000 μB ∫|m|=0.000 μB
SCF converged after 23 iterations
Magnetization: 0.0000 μB (288.0000 up, 288.0000 down)
Absolute magnetization: 0.0000 μB (∫|ρ↑−ρ↓|, with the PAW one-centre terms)
E sigma→0 (E₀):  -165434.645402 eV

Our DFT code, spin-polarised r²SCAN, polymorph S1, seeded moments: opposed 1 (some lines and columns)
Crystal: 60 atoms, lattice volume = 941.794 Å³
Starting moments: Σ|m| = 60 μB on 60 of 60 sites
SCF iter   1: F=-165409.964595 eV  dr2=4.67e1  M=0.000 μB ∫|m|=8.892 μB
SCF iter   2: F=-165427.885188 eV  dr2=1.70e1  M=0.000 μB ∫|m|=7.155 μB
SCF iter  12: F=-165434.645301 eV  dr2=1.44e-4  M=0.000 μB ∫|m|=0.034 μB
SCF iter  23: F=-165434.645402 eV  dr2=1.72e-10  M=0.000 μB ∫|m|=0.000 μB
SCF converged after 23 iterations
Magnetization: 0.0000 μB (288.0000 up, 288.0000 down)
Absolute magnetization: 0.0001 μB (∫|ρ↑−ρ↓|, with the PAW one-centre terms)
E sigma→0 (E₀):  -165434.645402 eV

Our DFT code, spin-polarised r²SCAN, polymorph S1, seeded moments: opposed 2 (some lines and columns)
Crystal: 60 atoms, lattice volume = 941.794 Å³
Starting moments: Σ|m| = 60 μB on 60 of 60 sites
SCF iter   1: F=-165410.113164 eV  dr2=4.66e1  M=0.000 μB ∫|m|=8.465 μB
SCF iter   2: F=-165427.973687 eV  dr2=1.69e1  M=0.000 μB ∫|m|=6.804 μB
SCF iter  12: F=-165434.645298 eV  dr2=1.43e-4  M=0.000 μB ∫|m|=0.035 μB
SCF iter  23: F=-165434.645402 eV  dr2=1.42e-10  M=0.000 μB ∫|m|=0.000 μB
SCF converged after 23 iterations
Magnetization: 0.0000 μB (288.0000 up, 288.0000 down)
Absolute magnetization: 0.0001 μB (∫|ρ↑−ρ↓|, with the PAW one-centre terms)
E sigma→0 (E₀):  -165434.645402 eV

Our DFT code, spin-polarised r²SCAN, polymorph S15, seeded moments: parallel (some lines and columns)
Crystal: 60 atoms, lattice volume = 948.699 Å³
Starting moments: Σ|m| = 60 μB on 60 of 60 sites
SCF iter   1: F=-165411.038596 eV  dr2=4.68e1  M=0.000 μB ∫|m|=7.454 μB
SCF iter   2: F=-165428.320367 eV  dr2=1.72e1  M=0.000 μB ∫|m|=5.444 μB
SCF iter  12: F=-165434.364941 eV  dr2=1.11e-4  M=0.000 μB ∫|m|=0.028 μB
SCF iter  23: F=-165434.365009 eV  dr2=2.12e-10  M=0.000 μB ∫|m|=0.000 μB
SCF converged after 23 iterations
Magnetization: 0.0000 μB (288.0000 up, 288.0000 down)
Absolute magnetization: 0.0000 μB (∫|ρ↑−ρ↓|, with the PAW one-centre terms)
E sigma→0 (E₀):  -165434.365009 eV

Our DFT code, spin-polarised r²SCAN, polymorph S15, seeded moments: opposed 1 (some lines and columns)
Crystal: 60 atoms, lattice volume = 948.699 Å³
Starting moments: Σ|m| = 60 μB on 60 of 60 sites
SCF iter   1: F=-165409.924512 eV  dr2=4.67e1  M=0.000 μB ∫|m|=8.647 μB
SCF iter   2: F=-165427.728307 eV  dr2=1.69e1  M=0.000 μB ∫|m|=6.972 μB
SCF iter  12: F=-165434.364911 eV  dr2=1.19e-4  M=0.000 μB ∫|m|=0.037 μB
SCF iter  23: F=-165434.365009 eV  dr2=2.01e-10  M=0.000 μB ∫|m|=0.000 μB
SCF converged after 23 iterations
Magnetization: 0.0000 μB (288.0000 up, 288.0000 down)
Absolute magnetization: 0.0001 μB (∫|ρ↑−ρ↓|, with the PAW one-centre terms)
E sigma→0 (E₀):  -165434.365009 eV

Our DFT code, spin-polarised r²SCAN, polymorph S15, seeded moments: opposed 2 (some lines and columns)
Crystal: 60 atoms, lattice volume = 948.699 Å³
Starting moments: Σ|m| = 60 μB on 60 of 60 sites
SCF iter   1: F=-165409.914530 eV  dr2=4.67e1  M=0.000 μB ∫|m|=8.689 μB
SCF iter   2: F=-165427.778535 eV  dr2=1.69e1  M=0.000 μB ∫|m|=6.970 μB
SCF iter  12: F=-165434.364918 eV  dr2=1.22e-4  M=0.000 μB ∫|m|=0.033 μB
SCF iter  23: F=-165434.365009 eV  dr2=2.91e-10  M=0.000 μB ∫|m|=0.000 μB
SCF converged after 23 iterations
Magnetization: 0.0000 μB (288.0000 up, 288.0000 down)
Absolute magnetization: 0.0001 μB (∫|ρ↑−ρ↓|, with the PAW one-centre terms)
E sigma→0 (E₀):  -165434.365009 eV

Our DFT code, spin-polarised r²SCAN, polymorph S3, seeded moments: parallel (some lines and columns)
Crystal: 60 atoms, lattice volume = 847.383 Å³
Starting moments: Σ|m| = 60 μB on 60 of 60 sites
SCF iter   1: F=-165392.120437 eV  dr2=6.87e1  M=0.652 μB ∫|m|=7.749 μB
SCF iter   2: F=-165419.041280 eV  dr2=3.13e1  M=0.000 μB ∫|m|=5.554 μB
SCF iter  12: F=-165434.401157 eV  dr2=1.69e-4  M=0.000 μB ∫|m|=0.070 μB
SCF iter  22: F=-165434.401370 eV  dr2=7.53e-10  M=0.000 μB ∫|m|=0.000 μB
SCF converged after 22 iterations
Magnetization: 0.0000 μB (288.0000 up, 288.0000 down)
Absolute magnetization: 0.0001 μB (∫|ρ↑−ρ↓|, with the PAW one-centre terms)
E sigma→0 (E₀):  -165434.401370 eV

Our DFT code, spin-polarised r²SCAN, polymorph S3, seeded moments: opposed 1 (some lines and columns)
Crystal: 60 atoms, lattice volume = 847.383 Å³
Starting moments: Σ|m| = 60 μB on 60 of 60 sites
SCF iter   1: F=-165393.731878 eV  dr2=6.60e1  M=0.000 μB ∫|m|=9.211 μB
SCF iter   2: F=-165423.889538 eV  dr2=2.21e1  M=0.000 μB ∫|m|=7.273 μB
SCF iter  12: F=-165434.401224 eV  dr2=1.10e-4  M=0.000 μB ∫|m|=0.054 μB
SCF iter  23: F=-165434.401370 eV  dr2=9.78e-11  M=0.000 μB ∫|m|=0.000 μB
SCF converged after 23 iterations
Magnetization: 0.0000 μB (288.0000 up, 288.0000 down)
Absolute magnetization: 0.0001 μB (∫|ρ↑−ρ↓|, with the PAW one-centre terms)
E sigma→0 (E₀):  -165434.401370 eV

Our DFT code, spin-polarised r²SCAN, polymorph S3, seeded moments: opposed 2 (some lines and columns)
Crystal: 60 atoms, lattice volume = 847.383 Å³
Starting moments: Σ|m| = 60 μB on 60 of 60 sites
SCF iter   1: F=-165394.058517 eV  dr2=6.57e1  M=0.000 μB ∫|m|=9.160 μB
SCF iter   2: F=-165423.975756 eV  dr2=2.20e1  M=0.000 μB ∫|m|=7.248 μB
SCF iter  12: F=-165434.401237 eV  dr2=1.05e-4  M=0.000 μB ∫|m|=0.049 μB
SCF iter  23: F=-165434.401370 eV  dr2=1.02e-10  M=0.000 μB ∫|m|=0.000 μB
SCF converged after 23 iterations
Magnetization: 0.0000 μB (288.0000 up, 288.0000 down)
Absolute magnetization: 0.0001 μB (∫|ρ↑−ρ↓|, with the PAW one-centre terms)
E sigma→0 (E₀):  -165434.401370 eV

Our DFT code, spin-polarised r²SCAN, polymorph S4, seeded moments: parallel (some lines and columns)
Crystal: 60 atoms, lattice volume = 846.773 Å³
Starting moments: Σ|m| = 60 μB on 60 of 60 sites
SCF iter   1: F=-165391.704596 eV  dr2=6.90e1  M=0.721 μB ∫|m|=7.752 μB
SCF iter   2: F=-165418.544933 eV  dr2=3.20e1  M=0.000 μB ∫|m|=5.562 μB
SCF iter  12: F=-165434.383100 eV  dr2=1.52e-4  M=0.000 μB ∫|m|=0.067 μB
SCF iter  22: F=-165434.383289 eV  dr2=7.33e-10  M=0.000 μB ∫|m|=0.000 μB
SCF converged after 22 iterations
Magnetization: 0.0000 μB (288.0000 up, 288.0000 down)
Absolute magnetization: 0.0001 μB (∫|ρ↑−ρ↓|, with the PAW one-centre terms)
E sigma→0 (E₀):  -165434.383289 eV

Our DFT code, spin-polarised r²SCAN, polymorph S4, seeded moments: opposed 1 (some lines and columns)
Crystal: 60 atoms, lattice volume = 846.773 Å³
Starting moments: Σ|m| = 60 μB on 60 of 60 sites
SCF iter   1: F=-165393.644437 eV  dr2=6.60e1  M=0.000 μB ∫|m|=9.252 μB
SCF iter   2: F=-165423.800948 eV  dr2=2.21e1  M=0.000 μB ∫|m|=7.316 μB
SCF iter  13: F=-165434.383239 eV  dr2=5.50e-5  M=0.000 μB ∫|m|=0.027 μB
SCF iter  24: F=-165434.383289 eV  dr2=3.38e-11  M=0.000 μB ∫|m|=0.000 μB
SCF converged after 24 iterations
Magnetization: 0.0000 μB (288.0000 up, 288.0000 down)
Absolute magnetization: 0.0000 μB (∫|ρ↑−ρ↓|, with the PAW one-centre terms)
E sigma→0 (E₀):  -165434.383289 eV

Our DFT code, spin-polarised r²SCAN, polymorph S4, seeded moments: opposed 2 (some lines and columns)
Crystal: 60 atoms, lattice volume = 846.773 Å³
Starting moments: Σ|m| = 60 μB on 60 of 60 sites
SCF iter   1: F=-165393.919879 eV  dr2=6.58e1  M=-0.000 μB ∫|m|=8.968 μB
SCF iter   2: F=-165423.901713 eV  dr2=2.21e1  M=0.000 μB ∫|m|=7.068 μB
SCF iter  13: F=-165434.383240 eV  dr2=5.59e-5  M=0.000 μB ∫|m|=0.026 μB
SCF iter  24: F=-165434.383289 eV  dr2=3.51e-11  M=0.000 μB ∫|m|=0.000 μB
SCF converged after 24 iterations
Magnetization: 0.0000 μB (288.0000 up, 288.0000 down)
Absolute magnetization: 0.0000 μB (∫|ρ↑−ρ↓|, with the PAW one-centre terms)
E sigma→0 (E₀):  -165434.383289 eV

Our DFT code, spin-polarised r²SCAN, polymorph S5, seeded moments: parallel (some lines and columns)
Crystal: 60 atoms, lattice volume = 848.459 Å³
Starting moments: Σ|m| = 60 μB on 60 of 60 sites
SCF iter   1: F=-165392.320222 eV  dr2=6.84e1  M=0.643 μB ∫|m|=7.751 μB
SCF iter   2: F=-165419.409390 eV  dr2=3.07e1  M=0.000 μB ∫|m|=5.555 μB
SCF iter  12: F=-165434.399680 eV  dr2=1.58e-4  M=0.000 μB ∫|m|=0.067 μB
SCF iter  22: F=-165434.399876 eV  dr2=7.11e-10  M=0.000 μB ∫|m|=0.000 μB
SCF converged after 22 iterations
Magnetization: 0.0000 μB (288.0000 up, 288.0000 down)
Absolute magnetization: 0.0001 μB (∫|ρ↑−ρ↓|, with the PAW one-centre terms)
E sigma→0 (E₀):  -165434.399876 eV

Our DFT code, spin-polarised r²SCAN, polymorph S5, seeded moments: opposed 1 (some lines and columns)
Crystal: 60 atoms, lattice volume = 848.459 Å³
Starting moments: Σ|m| = 60 μB on 60 of 60 sites
SCF iter   1: F=-165394.129512 eV  dr2=6.55e1  M=-0.000 μB ∫|m|=9.090 μB
SCF iter   2: F=-165423.971887 eV  dr2=2.20e1  M=0.000 μB ∫|m|=7.228 μB
SCF iter  12: F=-165434.399711 eV  dr2=1.30e-4  M=0.000 μB ∫|m|=0.054 μB
SCF iter  23: F=-165434.399876 eV  dr2=8.29e-11  M=0.000 μB ∫|m|=0.000 μB
SCF converged after 23 iterations
Magnetization: 0.0000 μB (288.0000 up, 288.0000 down)
Absolute magnetization: 0.0001 μB (∫|ρ↑−ρ↓|, with the PAW one-centre terms)
E sigma→0 (E₀):  -165434.399876 eV

Our DFT code, spin-polarised r²SCAN, polymorph S5, seeded moments: opposed 2 (some lines and columns)
Crystal: 60 atoms, lattice volume = 848.459 Å³
Starting moments: Σ|m| = 60 μB on 60 of 60 sites
SCF iter   1: F=-165393.884888 eV  dr2=6.58e1  M=0.000 μB ∫|m|=9.104 μB
SCF iter   2: F=-165424.033053 eV  dr2=2.19e1  M=0.000 μB ∫|m|=7.164 μB
SCF iter  12: F=-165434.399727 eV  dr2=1.13e-4  M=0.000 μB ∫|m|=0.055 μB
SCF iter  23: F=-165434.399876 eV  dr2=1.05e-10  M=0.000 μB ∫|m|=0.000 μB
SCF converged after 23 iterations
Magnetization: 0.0000 μB (288.0000 up, 288.0000 down)
Absolute magnetization: 0.0001 μB (∫|ρ↑−ρ↓|, with the PAW one-centre terms)
E sigma→0 (E₀):  -165434.399876 eV

Our DFT code, spin-polarised r²SCAN, polymorph S7, seeded moments: parallel (some lines and columns)
Crystal: 60 atoms, lattice volume = 844.996 Å³
Starting moments: Σ|m| = 60 μB on 60 of 60 sites
SCF iter   1: F=-165387.125576 eV  dr2=7.38e1  M=1.253 μB ∫|m|=7.887 μB
SCF iter   2: F=-165417.878704 eV  dr2=3.33e1  M=0.000 μB ∫|m|=5.574 μB
SCF iter  12: F=-165434.398340 eV  dr2=2.05e-4  M=0.000 μB ∫|m|=0.076 μB
SCF iter  22: F=-165434.398595 eV  dr2=1.82e-9  M=0.000 μB ∫|m|=0.000 μB
SCF converged after 22 iterations
Magnetization: 0.0000 μB (288.0000 up, 288.0000 down)
Absolute magnetization: 0.0001 μB (∫|ρ↑−ρ↓|, with the PAW one-centre terms)
E sigma→0 (E₀):  -165434.398595 eV

Our DFT code, spin-polarised r²SCAN, polymorph S7, seeded moments: opposed 1 (some lines and columns)
Crystal: 60 atoms, lattice volume = 844.996 Å³
Starting moments: Σ|m| = 60 μB on 60 of 60 sites
SCF iter   1: F=-165392.995005 eV  dr2=6.71e1  M=-0.000 μB ∫|m|=9.291 μB
SCF iter   2: F=-165423.829745 eV  dr2=2.23e1  M=0.000 μB ∫|m|=7.355 μB
SCF iter  13: F=-165434.398543 eV  dr2=5.24e-5  M=0.000 μB ∫|m|=0.029 μB
SCF iter  24: F=-165434.398595 eV  dr2=4.90e-11  M=0.000 μB ∫|m|=0.000 μB
SCF converged after 24 iterations
Magnetization: 0.0000 μB (288.0000 up, 288.0000 down)
Absolute magnetization: 0.0000 μB (∫|ρ↑−ρ↓|, with the PAW one-centre terms)
E sigma→0 (E₀):  -165434.398595 eV

Our DFT code, spin-polarised r²SCAN, polymorph S7, seeded moments: opposed 2 (some lines and columns)
Crystal: 60 atoms, lattice volume = 844.996 Å³
Starting moments: Σ|m| = 60 μB on 60 of 60 sites
SCF iter   1: F=-165392.964728 eV  dr2=6.72e1  M=-0.000 μB ∫|m|=8.911 μB
SCF iter   2: F=-165423.939273 eV  dr2=2.23e1  M=0.000 μB ∫|m|=6.991 μB
SCF iter  12: F=-165434.398315 eV  dr2=1.90e-4  M=0.000 μB ∫|m|=0.073 μB
SCF iter  23: F=-165434.398595 eV  dr2=1.09e-10  M=0.000 μB ∫|m|=0.000 μB
SCF converged after 23 iterations
Magnetization: 0.0000 μB (288.0000 up, 288.0000 down)
Absolute magnetization: 0.0001 μB (∫|ρ↑−ρ↓|, with the PAW one-centre terms)
E sigma→0 (E₀):  -165434.398595 eV

Our DFT code, spin-polarised r²SCAN, polymorph S8, seeded moments: parallel (some lines and columns)
Crystal: 60 atoms, lattice volume = 845.546 Å³
Starting moments: Σ|m| = 60 μB on 60 of 60 sites
SCF iter   1: F=-165387.796561 eV  dr2=7.31e1  M=1.179 μB ∫|m|=7.866 μB
SCF iter   2: F=-165417.784841 eV  dr2=3.35e1  M=0.000 μB ∫|m|=5.572 μB
SCF iter  12: F=-165434.389077 eV  dr2=2.01e-4  M=0.000 μB ∫|m|=0.069 μB
SCF iter  22: F=-165434.389300 eV  dr2=1.43e-9  M=0.000 μB ∫|m|=0.000 μB
SCF converged after 22 iterations
Magnetization: 0.0000 μB (288.0000 up, 288.0000 down)
Absolute magnetization: 0.0001 μB (∫|ρ↑−ρ↓|, with the PAW one-centre terms)
E sigma→0 (E₀):  -165434.389300 eV

Our DFT code, spin-polarised r²SCAN, polymorph S8, seeded moments: opposed 1 (some lines and columns)
Crystal: 60 atoms, lattice volume = 845.546 Å³
Starting moments: Σ|m| = 60 μB on 60 of 60 sites
SCF iter   1: F=-165393.171026 eV  dr2=6.69e1  M=0.000 μB ∫|m|=9.295 μB
SCF iter   2: F=-165423.842686 eV  dr2=2.23e1  M=0.000 μB ∫|m|=7.388 μB
SCF iter  13: F=-165434.389247 eV  dr2=5.59e-5  M=0.000 μB ∫|m|=0.028 μB
SCF iter  24: F=-165434.389300 eV  dr2=4.93e-11  M=0.000 μB ∫|m|=0.000 μB
SCF converged after 24 iterations
Magnetization: 0.0000 μB (288.0000 up, 288.0000 down)
Absolute magnetization: 0.0000 μB (∫|ρ↑−ρ↓|, with the PAW one-centre terms)
E sigma→0 (E₀):  -165434.389300 eV

Our DFT code, spin-polarised r²SCAN, polymorph S8, seeded moments: opposed 2 (some lines and columns)
Crystal: 60 atoms, lattice volume = 845.546 Å³
Starting moments: Σ|m| = 60 μB on 60 of 60 sites
SCF iter   1: F=-165393.232526 eV  dr2=6.69e1  M=-0.000 μB ∫|m|=9.289 μB
SCF iter   2: F=-165423.866366 eV  dr2=2.23e1  M=0.000 μB ∫|m|=7.340 μB
SCF iter  13: F=-165434.389248 eV  dr2=5.69e-5  M=0.000 μB ∫|m|=0.028 μB
SCF iter  24: F=-165434.389300 eV  dr2=7.51e-11  M=0.000 μB ∫|m|=0.000 μB
SCF converged after 24 iterations
Magnetization: 0.0000 μB (288.0000 up, 288.0000 down)
Absolute magnetization: 0.0000 μB (∫|ρ↑−ρ↓|, with the PAW one-centre terms)
E sigma→0 (E₀):  -165434.389300 eV

Our DFT code, spin-polarised r²SCAN, polymorph S9, seeded moments: parallel (some lines and columns)
Crystal: 60 atoms, lattice volume = 843.285 Å³
Starting moments: Σ|m| = 60 μB on 60 of 60 sites
SCF iter   1: F=-165391.088159 eV  dr2=7.01e1  M=0.667 μB ∫|m|=7.795 μB
SCF iter   2: F=-165419.404490 eV  dr2=3.07e1  M=0.000 μB ∫|m|=5.544 μB
SCF iter  12: F=-165434.357025 eV  dr2=1.29e-4  M=0.000 μB ∫|m|=0.069 μB
SCF iter  23: F=-165434.357203 eV  dr2=1.21e-10  M=0.000 μB ∫|m|=0.000 μB
SCF converged after 23 iterations
Magnetization: 0.0000 μB (288.0000 up, 288.0000 down)
Absolute magnetization: 0.0001 μB (∫|ρ↑−ρ↓|, with the PAW one-centre terms)
E sigma→0 (E₀):  -165434.357203 eV

Our DFT code, spin-polarised r²SCAN, polymorph S9, seeded moments: opposed 1 (some lines and columns)
Crystal: 60 atoms, lattice volume = 843.285 Å³
Starting moments: Σ|m| = 60 μB on 60 of 60 sites
SCF iter   1: F=-165392.840721 eV  dr2=6.71e1  M=-0.000 μB ∫|m|=9.494 μB
SCF iter   2: F=-165423.838489 eV  dr2=2.23e1  M=0.000 μB ∫|m|=7.461 μB
SCF iter  13: F=-165434.357155 eV  dr2=5.01e-5  M=0.000 μB ∫|m|=0.026 μB
SCF iter  24: F=-165434.357203 eV  dr2=5.62e-11  M=0.000 μB ∫|m|=0.000 μB
SCF converged after 24 iterations
Magnetization: 0.0000 μB (288.0000 up, 288.0000 down)
Absolute magnetization: 0.0001 μB (∫|ρ↑−ρ↓|, with the PAW one-centre terms)
E sigma→0 (E₀):  -165434.357203 eV

Our DFT code, spin-polarised r²SCAN, polymorph S9, seeded moments: opposed 2 (some lines and columns)
Crystal: 60 atoms, lattice volume = 843.285 Å³
Starting moments: Σ|m| = 60 μB on 60 of 60 sites
SCF iter   1: F=-165392.916262 eV  dr2=6.71e1  M=-0.000 μB ∫|m|=9.110 μB
SCF iter   2: F=-165423.866567 eV  dr2=2.23e1  M=0.000 μB ∫|m|=7.121 μB
SCF iter  13: F=-165434.357154 eV  dr2=4.92e-5  M=0.000 μB ∫|m|=0.028 μB
SCF iter  24: F=-165434.357203 eV  dr2=4.89e-11  M=0.000 μB ∫|m|=0.000 μB
SCF converged after 24 iterations
Magnetization: 0.0000 μB (288.0000 up, 288.0000 down)
Absolute magnetization: 0.0001 μB (∫|ρ↑−ρ↓|, with the PAW one-centre terms)
E sigma→0 (E₀):  -165434.357203 eV
